# A search for the first reaction for F1-1: K6CaPbSe4O12F2

Its self-consistent runs, the preliminary ones and those for corrections included. Energies and band edges depend on the cutoff and k-points, and different programs and functionals share no zero
| Program | Functional | Cutoff (eV) | Cell | Å³/atom | k-points | Energy (eV) | Pressure (GPa) | Largest force (eV/Å) |
| --- | --- | --- | --- | --- | --- | --- | --- | --- |
| VASP | r2scan+rvv10 (spin) | 500 | Ca1F2 | 13.533 | 10 | −30.16720 |  | 0.0000 |
| VASP | r2scan+rvv10 | 600 | Ca1F2 | 13.219 | 8 | −30.17697 | 0.034 | 0.0000 |
| VASP | r2scan+rvv10 | 600 | Ca1F2 | 13.219 | 29 | −30.17707 | 0.015 | 0.0000 |
| VASP | r2scan+rvv10 (spin) | 500 | K4Se2O6 | 18.960 | 8 | −115.28566 |  | 0.1335 |
| VASP | r2scan+rvv10 | 600 | K4Se2O6 | 18.366 | 6 | −115.31293 | −0.014 | 0.0035 |
| VASP | r2scan+rvv10 | 600 | K4Se2O6 | 18.366 | 23 | −115.31324 | 0.005 | 0.0033 |
| VASP | r2scan+rvv10 (spin) | 500 | Pb2Se2O6 | 15.970 | 14 | −185.67066 |  | 0.1150 |
| VASP | r2scan+rvv10 | 600 | Pb2Se2O6 | 15.567 | 11 | −185.69575 | 0.042 | 0.0100 |
| VASP | r2scan+rvv10 | 600 | Pb2Se2O6 | 15.567 | 48 | −185.69539 | 0.017 | 0.0103 |
| VASP | r2scan+rvv10 (spin) | 500 | Al10O16 | 9.125 | 8 | −240.58110 |  | 0.3450 |
| VASP | r2scan+rvv10 (spin) | 600 | Al10O16 | 9.067 | 8 | −240.60409 | 0.069 | 0.0064 |
| VASP | r2scan+rvv10 | 500 | Al10O16 | 9.067 | 10 | −240.20850 |  | 0.4607 |
| VASP | r2scan+rvv10 (spin) | 500 | Al10O16 | 9.067 | 10 | −240.61186 |  | 0.0063 |
| VASP | r2scan+rvv10 (spin) | 500 | Al10O16 | 9.067 | 10 | −240.59540 |  | 0.0713 |
| VASP | r2scan+rvv10 (spin) | 500 | Al10O16 | 9.067 | 18 | −240.40103 |  | 0.2469 |
| VASP | r2scan+rvv10 (spin) | 600 | Al10O16 | 9.067 | 24 | −240.60616 | 0.078 | 0.0062 |
| VASP | r2scan+rvv10 (spin) | 500 | Al4O6 | 8.514 | 13 | −95.09788 |  | 0.0292 |
| VASP | r2scan+rvv10 | 600 | Al4O6 | 8.441 | 10 | −95.10422 | 0.030 | 0.0027 |
| VASP | r2scan+rvv10 | 600 | Al4O6 | 8.441 | 32 | −95.10554 | 0.064 | 0.0028 |
| VASP | r2scan+rvv10 (spin) | 500 | Al4O6 | 9.364 | 20 | −94.79500 |  | 0.0631 |
| VASP | r2scan+rvv10 | 600 | Al4O6 | 9.300 | 13 | −94.79479 | 0.026 | 0.0050 |
| VASP | r2scan+rvv10 | 600 | Al4O6 | 9.300 | 69 | −94.79680 | 0.010 | 0.0049 |
| VASP | r2scan+rvv10 (spin) | 500 | Al16O24 | 8.998 | 8 | −379.15759 |  | 0.0680 |
| VASP | r2scan+rvv10 | 600 | Al16O24 | 8.921 | 6 | −379.18509 | −0.019 | 0.0153 |
| VASP | r2scan+rvv10 | 600 | Al16O24 | 8.921 | 18 | −379.18873 | 0.033 | 0.0154 |
| VASP | r2scan+rvv10 (spin) | 500 | K15Al5F30 | 15.320 | 6 | −413.94594 |  | 0.1057 |
| VASP | r2scan+rvv10 | 600 | K15Al5F30 | 14.685 | 3 | −414.03956 | 0.103 | 0.0188 |
| VASP | r2scan+rvv10 | 600 | K15Al5F30 | 14.685 | 9 | −414.03989 | 0.117 | 0.0194 |
| VASP | r2scan+rvv10 (spin) | 500 | Al24Pb2O38 | 9.289 | 4 | −697.98575 |  | 0.0882 |
| VASP | r2scan+rvv10 | 600 | Al24Pb2O38 | 9.208 | 3 | −698.00972 | 0.037 | 0.0159 |
| VASP | r2scan+rvv10 | 600 | Al24Pb2O38 | 9.208 | 12 | −698.00540 | 0.038 | 0.0218 |
| VASP | r2scan+rvv10 (spin) | 500 | K2Ca1Se2O6 | 16.589 | 5 | −111.32068 |  | 0.1842 |
| VASP | r2scan+rvv10 | 600 | K2Ca1Se2O6 | 16.227 | 5 | −111.33976 | 0.027 | 0.0061 |
| VASP | r2scan+rvv10 | 600 | K2Ca1Se2O6 | 16.227 | 20 | −111.33979 | 0.014 | 0.0060 |
| VASP | r2scan+rvv10 (spin) | 500 | K2Al22O34 | 10.652 | 4 | −550.91087 |  | 0.0765 |
| VASP | r2scan+rvv10 | 600 | K2Al22O34 | 10.560 | 3 | −550.91784 | 0.015 | 0.0062 |
| VASP | r2scan+rvv10 | 600 | K2Al22O34 | 10.560 | 12 | −550.92272 | 0.005 | 0.0052 |
| VASP | r2scan+rvv10 (spin) | 500 | Pb8Se8O24 | 16.128 | 5 | −742.68231 |  | 0.1738 |
| VASP | r2scan+rvv10 | 600 | Pb8Se8O24 | 15.611 | 4 | −742.81296 | 0.025 | 0.0294 |
| VASP | r2scan+rvv10 | 600 | Pb8Se8O24 | 15.611 | 14 | −742.81479 | −0.004 | 0.0306 |
